# Local structure and the atoms' vibrations: GeRh8Au3, polymorph F2

GeRh8Au3 is treated as an alloy, with no charges.

Local structure and the atoms' vibrations of polymorph F2: near contacts, from the learned potential's harmonic phonons
Polymorph F2's values are those of ordering F2-161 (P1, 48 atoms) alone. It stands for 100% of the weight at 300 K, which is its own and that of any other orderings that weren't calculated and are assigned to it. It is periodic, so disorder among the sites isn't included.
| Pair | Contacts in the primitive cell | Mean length (Å) | Static variance (Å²) | Thermal σ² at 20 K (Å²) | At 300 K | Range of lengths (Å) | Range of σ² at 300 K |
| --- | --- | --- | --- | --- | --- | --- | --- |
| Ge–Rh | 48 | 2.683 | 0.0017 | 0.0028 | 0.0115 | 2.599 to 2.722 | 0.0071 to 0.0194 |
| Rh–Rh | 160 | 2.694 | 0.0006 | 0.0018 | 0.0047 | 2.632 to 2.721 | 0.0041 to 0.0054 |
| Rh–Au | 16 | 2.839 | 0.0002 | 0.0018 | 0.0065 | 2.822 to 2.854 | 0.0058 to 0.0070 |
| Au–Au | 52 | 2.803 | 0.0082 | 0.0016 | 0.0079 | 2.721 to 2.949 | 0.0043 to 0.0127 |

The atoms' vibrations in F2, where β is the reduced partition function ratio for a nominal isotope one unit heavier than the element's mean mass
| Element | Kinetic energy at 300 K (meV) | Mean force constant (N/m) | 1000 ln β per mass unit at 300 K | At 600 K |
| --- | --- | --- | --- | --- |
| Rh | 41.05 | 188 | 0.85 | 0.21 |
| Au | 39.73 | 150 | 0.19 | 0.05 |
| Ge | 40.53 | 102 | 0.92 | 0.23 |

Limits and warnings
The motion is harmonic, so the peaks are symmetric. These values have no error bar of their own.
For these phonons DFT's structure of F2 was relaxed afresh in the learned potential, which changed it by −0.2% in volume and up to 0.78 Å in an atom's place. The phonons are those of the result, which can differ from the search's structure too.
With the force constants interpolated between the supercell's own wave vectors, F2 has imaginary modes down to 1.54i THz, which are left out of any sum that meets them. At q = (1/2, 1/2, 0) in the conventional cell's reciprocal axes, interpolation gives 1.54i THz, and a supercell that holds that wave vector gives 1.54i THz. So the structure may distort when cold, and values that hang on the lowest modes are unsure.
For Au in F2 45% of the rms force isn't harmonic at 600 K, so that element's motion is rough from there.
Neutrons are strongly absorbed by natural Rh, and that absorption is left out.

Wall time and hardware
The phonons, the pair distributions and the neutron spectra together, in the learned potential, for F2 (48 atoms in the cell): 97 s on one H100 and 20 CPU cores, both shared with up to five other calculations.
